# Phonons of B2O3 in DFT: Sr2SnB12O21

Calculated with VASP (r²SCAN+rVV10) and phonopy.

## The displacements

| Run | Atom | Displacement (Å) | Energy above the undisplaced cell (meV) | Restoring force over displacement (eV/Å²) | Electronic steps |
| --- | --- | --- | --- | --- | --- |
| 1 | B 1 | 0.0000 0.0000 −0.0200 | 7.11 | 34.348 | 9 |
| 2 | B 1 | 0.0100 −0.0173 0.0000 | 11.03 | 54.393 | 9 |
| 3 | B 1 | −0.0100 −0.0173 0.0000 | 7.84 | 37.397 | 9 |
| 4 | O 25 | 0.0000 0.0000 −0.0200 | 4.12 | 19.639 | 9 |
| 5 | O 25 | 0.0100 −0.0173 0.0000 | 3.92 | 18.392 | 9 |
| 6 | O 25 | −0.0100 −0.0173 0.0000 | 7.43 | 36.210 | 9 |
| 7 | O 37 | 0.0100 −0.0173 0.0000 | 6.48 | 30.886 | 9 |
| 8 | O 37 | 0.0000 0.0000 −0.0200 | 7.54 | 36.458 | 9 |
| 9 | B 1 | 0.0000 0.0000 0.0200 | 7.01 | 33.800 | 9 |
| 10 | B 1 | −0.0100 0.0173 0.0000 | 10.51 | 50.870 | 9 |
| 11 | B 1 | 0.0100 0.0173 0.0000 | 7.96 | 39.095 | 9 |
| 12 | O 25 | 0.0000 0.0000 0.0200 | 4.34 | 20.150 | 9 |
| 13 | O 25 | −0.0100 0.0173 0.0000 | 3.96 | 18.516 | 9 |
| 14 | O 25 | 0.0100 0.0173 0.0000 | 7.25 | 34.708 | 9 |
| 15 | O 37 | −0.0100 0.0173 0.0000 | 6.66 | 32.353 | 9 |
| 16 | O 37 | 0.0000 0.0000 0.0200 | 7.54 | 36.464 | 9 |

## The run that the report quotes

```
DAV:   3    -0.537456843825E+03   -0.14801E-02   -0.14819E-01  5960   0.141E+00    0.636E-01
DAV:   4    -0.537461441225E+03   -0.45974E-02   -0.47617E-02  5960   0.120E+00    0.400E-01
DAV:   5    -0.537457791855E+03    0.36494E-02   -0.14747E-02  6000   0.567E-01    0.452E-02
DAV:   6    -0.537457963707E+03   -0.17185E-03   -0.64455E-04  5464   0.902E-02    0.284E-02
DAV:   7    -0.537457966751E+03   -0.30440E-05   -0.22422E-05  5744   0.246E-02    0.132E-02
DAV:   8    -0.537457963292E+03    0.34591E-05   -0.17165E-05  5944   0.211E-02    0.437E-03
DAV:   9    -0.537457962010E+03    0.12819E-05   -0.97078E-07  2712   0.661E-03
   1 F= -.53745796E+03 E0= -.53745796E+03  d E =-.538094E-31
```

```
  FREE ENERGIE OF THE ION-ELECTRON SYSTEM (eV)
  ---------------------------------------------------
  free  energy   TOTEN  =      -537.45796201 eV

  energy  without entropy=     -537.45796201  energy(sigma->0) =     -537.45796201
 POSITION                                       TOTAL-FORCE (eV/Angst)
 -----------------------------------------------------------------------------------
     -2.95072     -6.90503     -3.22102        -0.524399      0.954667     -0.059390
      1.36136     -6.88771     -3.22102         0.018549      0.004090      0.002794
     -0.79968    -10.63073     -3.22102         0.022296     -0.050795     -0.006606
     -0.79968     -3.14468     -3.22102        -0.008668     -0.008545     -0.002272
     -2.32353     -5.22118     -5.96109        -0.019875     -0.002211      0.008345
      1.99854     -5.22118     -5.96109         0.011184     -0.010213      0.006286
     -0.16250     -8.96420     -5.96109         0.015213     -0.004927     -0.003597
     -0.16250     -1.47815     -5.96109        -0.007915      0.011632      0.000056
     -1.19887     -6.60626     -0.48095        -0.025449      0.037943      0.008535
      3.12321     -6.60626     -0.48095         0.005687      0.005911     -0.003152
      0.96217    -10.34929     -0.48095         0.006363     -0.016429     -0.004904
      0.96217     -2.86323     -0.48095        -0.009753     -0.011747      0.003660
     -0.16250    -13.49396     -4.99918         0.057174     -0.037850      0.056325
     -0.16250     -6.00791     -4.99918        -0.003428      0.013853     -0.009871
     -2.32353     -9.75094     -4.99918        -0.003282     -0.024669     -0.027468
      1.99854     -9.75094     -4.99918         0.007471     -0.001039      0.001732
     -0.79968    -11.82743     -7.73926         0.005423     -0.010634     -0.000848
     -0.79968     -4.34138     -7.73926        -0.005202     -0.004532      0.001327
     -2.96072     -8.08441     -7.73926        -0.006610      0.009183      0.008789
      1.36136     -8.08441     -7.73926         0.009738     -0.001810     -0.000980
      0.96217    -12.10888     -2.25912         0.027846     -0.115922     -0.039164
      0.96217     -4.62283     -2.25912        -0.006507     -0.004527     -0.004305
     -1.19887     -8.36585     -2.25912         0.126962     -0.061212      0.086185
      3.12321     -8.36585     -2.25912        -0.004007      0.014640      0.000285
      0.63626    -12.71850     -5.79562         0.010366      0.011447     -0.020140
      0.63626     -5.23245     -5.79562        -0.004054     -0.001095     -0.002241
     -1.52478     -8.97547     -5.79562        -0.008136      0.003674      0.006196
      2.79730     -8.97547     -5.79562         0.000120     -0.002579     -0.005802
     -0.10878    -11.80487     -3.05556        -0.032960      0.041310     -0.012390
     -0.10878     -4.31881     -3.05556         0.006759      0.002596     -0.003041
     -2.26982     -8.06184     -3.05556         0.251998     -0.454531      0.044934
      2.05226     -8.06184     -3.05556        -0.007483     -0.000749     -0.002956
     -0.52749    -12.90691     -0.31549        -0.005562      0.001380      0.001574
     -0.52749     -5.42085     -0.31549         0.003885     -0.008208     -0.003256
     -2.68853     -9.16388     -0.31549         0.005669      0.003768     -0.015707
      1.63355     -9.16388     -0.31549        -0.001900      0.006263     -0.001179
     -3.99567     -6.92070     -4.11010         0.136698     -0.079540      0.089516
      0.32641     -6.92070     -4.11010        -0.010156     -0.008456      0.003965
     -1.83463    -10.66373     -4.11010        -0.007919      0.018357      0.001681
     -1.83463     -3.17767     -4.11010         0.002888      0.005856     -0.000990
      2.48745     -4.30838     -6.85017        -0.002996      0.004786     -0.000003
     -1.83463     -4.30838     -6.85017         0.006358      0.001464     -0.002236
      0.32641     -0.56535     -6.85017         0.006098     -0.006327     -0.006120
      0.32641     -8.05141     -6.85017        -0.005254     -0.001042      0.001808
      1.50822    -11.22908     -1.37003        -0.000589      0.028183      0.015709
      1.50822     -3.74303     -1.37003         0.001442      0.006474      0.000728
     -0.65282     -7.48606     -1.37003        -0.021912     -0.034391     -0.043986
      3.66926     -7.48606     -1.37003        -0.003011     -0.010197      0.001164
     -1.52478     -5.99664     -5.16465         0.014027     -0.010466      0.005346
      2.79730     -5.99664     -5.16465        -0.020087      0.008019     -0.001970
      0.63626     -9.73967     -5.16465        -0.007963      0.004517      0.002886
      0.63626     -2.25361     -5.16465         0.012286     -0.000519      0.011954
     -2.26982     -6.91027     -7.90472         0.006641     -0.009006      0.001563
      2.05226     -6.91027     -7.90472        -0.005048     -0.002927      0.003961
     -0.10878    -10.65330     -7.90472        -0.003099      0.005785      0.004439
     -0.10878     -3.16724     -7.90472         0.005958      0.004096      0.001006
     -2.68853     -5.80823     -2.42458         0.012672     -0.266371     -0.112628
      1.63355     -5.80823     -2.42458        -0.004439     -0.001342      0.004272
     -0.52749     -9.55126     -2.42458        -0.028666      0.052958      0.006004
     -0.52749     -2.06520     -2.42458         0.008561      0.001955      0.004180
 -----------------------------------------------------------------------------------
    total drift:                                0.000251     -0.000128      0.000456
```

## Frequencies at the wave vectors that the supercell holds, in THz

(0.500, 0.000, 0.000): 4.42 4.65 4.75 4.83 5.36 5.59 5.94 6.31 6.75 7.51 7.75 7.84 9.17 12.16 13.01 14.46 15.60 15.73 16.22 16.78 17.36 17.99 18.12 18.56 19.06 19.45 20.67 21.24 23.77 25.57 26.87 28.92 32.71 37.39 37.70 37.87 39.04 39.12 40.18 40.39 41.39 42.17 43.00 44.33 44.79

Further known sources of error: the form of the fit or interpolation.
